# Powder patterns and thermal motion: Sn5PbCO4, polymorph S105

DFT here is VASP in r²SCAN+rVV10.

The nominal charges in Sn5PbCO4 are Sn +2, Pb +2, C -4 and O -2.

Conventional cell of polymorph S105 at 300 K, from DFT's static cell and the learned potential's expansion by zero-point and thermal motion together
| Space group | a (Å) | b | c | α (°) | β | γ |
| --- | --- | --- | --- | --- | --- | --- |
| P1 | 8.064 | 8.202 | 14.913 | 81.9 | 77.6 | 87.6 |

Its highest X-ray peaks from 2θ = 3.1° to 70°, simulated for a wavelength of 1.5406 Å and lines 0.12° wide, each given by the reflection that adds the most at its top
| h k l | d (Å) | 2θ (°) | Peak's height (highest = 100) |
| --- | --- | --- | --- |
| 0 0 1 | 14.431 | 6.12 | 100 |
| 0 0 4 | 3.608 | 24.66 | 36 |
| 2 2 1 | 2.932 | 30.46 | 26 |
| 0 2 −3 | 2.914 | 30.66 | 21 |
| 0 2 4 | 2.899 | 30.82 | 30 |
| 2 −2 0 | 2.808 | 31.84 | 28 |

Mean square displacements in S105 at 300 K, in the learned potential (Å²)
| C | O | Sn | Pb |
| --- | --- | --- | --- |
| 0.0272 | 0.0330 | 0.0272 | 0.0317 |

Limits and warnings
Texture, absorption, anomalous scattering and diffuse scattering are left out.
The peaks' angles have no error bar, since the learned potential's relaxed structure is too far from DFT's for their lines to be compared.
For these phonons DFT's structure of S105 was relaxed afresh in the learned potential, which changed it by −0.7% in volume and up to 0.31 Å in an atom's place. Only the thermal motion and expansion come from the result, which can differ from the search's structure too.
With the force constants interpolated between the supercell's own wave vectors, S105 has imaginary modes down to 0.11i THz, which are left out of any sum that meets them. At q = (−1/8, 1/16, 1/8) in the conventional cell's reciprocal axes, interpolation gives 0.11i THz, and a supercell that holds that wave vector gives 0.14 THz. So that mode is an artefact of the interpolation.
In S105 53% of the rms force at 600 K isn't harmonic, so its values at that temperature and above are rough.
For Pb in S105 44% of the rms force isn't harmonic at 300 K, so that element's motion is rough from there.
No separate long-range electric term is added to the phonons, so the splitting of longitudinal from transverse optical modes is missing at Γ and rough near it.




Further known sources of error: the form of the fit or interpolation; the mesh of k-points or wave vectors.